# More states and competing phases in DFT: Zn3Ag2As2O9

DFT here is VASP in r²SCAN+rVV10.

Zn4As2O9, as DFT relaxed it:
P21/c; a 9.775, b 8.126, c 10.400, α 90.0, β 121.0, γ 90.0
Zn 4e 0.154 0.681 0.476
Zn 4e 0.103 0.975 0.656
Zn 4e 0.514 0.306 0.005
Zn 4e 0.204 0.243 0.042
As 4e 0.500 0.017 0.785
As 4e 0.156 0.000 0.264
O 4e 0.238 0.341 0.885
O 4e 0.953 0.492 0.691
O 4e 0.005 0.674 0.989
O 4e 0.522 0.500 0.136
O 4e 0.175 0.477 0.612
O 4e 0.558 0.656 0.389
O 4e 0.308 0.427 0.219
O 4e 0.222 0.812 0.341
O 4e 0.606 0.175 0.902
Zn has 4 to 6 O at 1.92–2.34 Å; As has 4 O at 1.68–1.73 Å.

The relaxation of Zn4As2O9 on the coarser k-mesh, printed by the script:
step   energy/eV  volume/Å³  force/(eV/Å)  pressure/GPa  cycles
   1  -551.98059    724.165        0.4396        -1.579      10
   2  -552.12617    714.769        0.2477        -0.993      17
   3  -552.12616    704.553         0.194         0.733      14
   4  -552.17308    707.781        0.0335         0.118      13
   5  -552.17376    708.182        0.0237        -0.066      12

VASP's OSZICAR for Zn4As2O9, on the final 3×3×3 k-mesh:
       N       E                     dE             d eps       ncg     rms          rms(c)
DAV:   1    -0.552374798413E+03   -0.55237E+03   -0.16557E+01 10890   0.335E+01    0.410E+00
DAV:   2    -0.552154048263E+03    0.22075E+00   -0.21521E+00  9930   0.297E+01    0.146E+00
DAV:   3    -0.552186521423E+03   -0.32473E-01   -0.35131E-01 11205   0.385E+00    0.713E-01
DAV:   4    -0.552181069593E+03    0.54518E-02   -0.30795E-02 10695   0.428E+00    0.335E-01
DAV:   5    -0.552179889057E+03    0.11805E-02   -0.13682E-02 10725   0.146E+00    0.104E-01
DAV:   6    -0.552179983783E+03   -0.94726E-04   -0.35556E-03  7995   0.892E-01    0.449E-02
DAV:   7    -0.552180002511E+03   -0.18728E-04   -0.84738E-04  9750   0.560E-01    0.201E-02
DAV:   8    -0.552179994641E+03    0.78696E-05   -0.21722E-04  8790   0.196E-01    0.113E-02
DAV:   9    -0.552179983434E+03    0.11208E-04   -0.26091E-05  4875   0.657E-02
   1 F= -.55217998E+03 E0= -.55217998E+03  d E =-.516130E-41

O, as DFT relaxed it:
C2/m; a 5.628, b 3.272, c 4.215, α 90.0, β 121.6, γ 90.0
O 4i 0.521 0.500 0.156
O–O contacts of 1.21 Å.

The relaxation of O on the coarser k-mesh, printed by the script:
step  energy/eV  volume/Å³  force/(eV/Å)  pressure/GPa  cycles
   1    -11.602     37.096        1.6861          -3.3      19
   2   -11.6032     36.359        1.6812        -3.323      12
   3   -11.6108     32.084        1.4125         -2.62      13
   4  -11.61164     31.813        1.3278         3.004      12
   5  -11.62405     36.474        0.3525        -0.935      14
   6  -11.62739     34.811        0.1658        -0.515      12
   7  -11.62689     31.366        0.0635          0.44      13
   8  -11.63092     33.064        0.2554        -0.515      13
   9  -11.63252     32.194          0.31        -0.506      11
  10  -11.63317      32.34        0.2846         0.635      12
  11  -11.63546     32.888        0.1296        -0.302      12
  12  -11.63578     32.996        0.1049        -0.259      11
  13  -11.63597     33.188        0.0408        -0.013      12
  14  -11.63599     33.132        0.0681        -0.212      12
  15  -11.63602     33.067        0.0033        -0.077      12

VASP's OSZICAR for O, on the final 13×12×9 k-mesh:
       N       E                     dE             d eps       ncg     rms          rms(c)
DAV:   1     0.924235187546E+02    0.92424E+02   -0.59968E+03 53452   0.733E+02
DAV:   2    -0.907791549631E+01   -0.10150E+03   -0.86574E+02 66642   0.289E+02
DAV:   3    -0.157691580353E+02   -0.66912E+01   -0.65895E+01 77135   0.691E+01
DAV:   4    -0.158821616989E+02   -0.11300E+00   -0.11291E+00 70098   0.115E+01
DAV:   5    -0.158847937027E+02   -0.26320E-02   -0.26316E-02 74327   0.192E+00
DAV:   6    -0.158848735420E+02   -0.79839E-04   -0.79832E-04 71868   0.349E-01    0.607E+00
DAV:   7    -0.115517171239E+02    0.43332E+01   -0.76151E-01 62070   0.124E+01    0.411E+00
DAV:   8    -0.116418191329E+02   -0.90102E-01   -0.29687E-01 72993   0.553E+00    0.193E+00
DAV:   9    -0.116138669820E+02    0.27952E-01   -0.87754E-02 82262   0.281E+00    0.983E-01
DAV:  10    -0.116348087841E+02   -0.20942E-01   -0.29323E-02 63256   0.196E+00    0.320E-01
DAV:  11    -0.116356508221E+02   -0.84204E-03   -0.21245E-03 70067   0.524E-01    0.127E-01
DAV:  12    -0.116357506184E+02   -0.99796E-04   -0.32597E-04 62289   0.226E-01    0.687E-02
DAV:  13    -0.116358714025E+02   -0.12078E-03   -0.10593E-04 60684   0.107E-01    0.123E-02
DAV:  14    -0.116358758479E+02   -0.44454E-05   -0.63748E-06 76452   0.201E-02    0.783E-03
DAV:  15    -0.116358775286E+02   -0.16807E-05   -0.58867E-06 61994   0.245E-02    0.395E-03
DAV:  16    -0.116358774535E+02    0.75158E-07   -0.82432E-07 63200   0.829E-03
   1 F= -.11635877E+02 E0= -.11635877E+02  d E =-.857000E-19  mag=     2.0000

Zn3As2O8, as DFT relaxed it:
P21/c; a 6.599, b 8.789, c 10.917, α 90.0, β 93.5, γ 90.0
Zn 4e 0.245 0.148 0.136
Zn 4e 0.618 0.024 0.384
Zn 4e 0.916 0.288 0.424
As 4e 0.416 0.127 0.866
As 4e 0.893 0.060 0.648
O 4e 0.874 0.455 0.302
O 4e 0.476 0.557 0.359
O 4e 0.674 0.504 0.077
O 4e 0.336 0.335 0.217
O 4e 0.077 0.568 0.118
O 4e 0.606 0.247 0.909
O 4e 0.948 0.240 0.609
O 4e 0.215 0.154 0.954
Zn has 5 O at 1.94–2.19 Å; As has 4 O at 1.67–1.71 Å.

The relaxation of Zn3As2O8 on the coarser k-mesh, printed by the script:
step   energy/eV  volume/Å³  force/(eV/Å)  pressure/GPa  cycles
   1  -481.50765    644.582        0.1314        -1.646      10
   2  -481.61238    631.294        0.1257        -0.159      13
   3  -481.57882    629.241        0.1118         0.359      14
   4  -481.62565    631.403        0.0631         0.191      14
   5   -481.6326     631.94        0.0178         0.026      12

VASP's OSZICAR for Zn3As2O8, on the final 4×3×2 k-mesh:
       N       E                     dE             d eps       ncg     rms          rms(c)
DAV:   1    -0.481852063438E+03   -0.48185E+03   -0.12411E+01 10815   0.382E+01    0.360E+00
DAV:   2    -0.481653696485E+03    0.19837E+00   -0.23842E+00 10065   0.313E+01    0.136E+00
DAV:   3    -0.481671346152E+03   -0.17650E-01   -0.26526E-01 11820   0.704E+00    0.737E-01
DAV:   4    -0.481668078480E+03    0.32677E-02   -0.33748E-02 11490   0.458E+00    0.273E-01
DAV:   5    -0.481667712089E+03    0.36639E-03   -0.10611E-02 11010   0.878E-01    0.711E-02
DAV:   6    -0.481668004653E+03   -0.29256E-03   -0.27649E-03  8250   0.936E-01    0.386E-02
DAV:   7    -0.481667950742E+03    0.53911E-04   -0.74642E-04  8955   0.554E-01    0.147E-02
DAV:   8    -0.481667935537E+03    0.15204E-04   -0.12047E-04  8490   0.128E-01
   1 F= -.48166794E+03 E0= -.48166794E+03  d E =-.399561E-36
